# HSE06 under pressure for S1: Ba5VSe4N2

Its self-consistent runs, the preliminary ones and those for corrections included. Energies and band edges depend on the cutoff and k-points, and different programs and functionals share no zero. A gap that is reported also takes in k-points off these meshes
| Program | Functional | Cutoff (eV) | Cell | Å³/atom | k-points | Energy (eV) | Band edges on its mesh (eV) | Pressure (GPa) | Largest force (eV/Å) |
| --- | --- | --- | --- | --- | --- | --- | --- | --- | --- |
| Our DFT code | r2scan+rvv10 (spin) | 500 | Ba10V2N4Se8 | 29.621 | 21 | −110853.97191 |  | −0.096 | 0.0009 |
| Our DFT code | r2scan+rvv10 (spin) | 500 | Ba10V2N4Se8 | 29.918 | 21 | −110853.94953 |  | −0.489 | 0.0005 |
| Our DFT code | r2scan+rvv10 (spin) | 500 | Ba10V2N4Se8 | 29.918 | 21 | −110853.94994 |  | −0.508 | 0.0027 |
| Our DFT code | r2scan+rvv10 (spin) | 500 | Ba10V2N4Se8 | 29.918 | 21 | −110853.94030 |  | −0.586 | 0.0012 |
| Our DFT code | r2scan+rvv10 (spin) | 500 | Ba10V2N4Se8 | 29.621 | 21 | −110853.96441 |  | −0.065 | 0.0012 |
| Our DFT code | r2scan+rvv10 (spin) | 500 | Ba10V2N4Se8 | 29.326 | 21 | −110853.96628 |  | 0.353 | 0.0015 |
| Our DFT code | r2scan+rvv10 (spin) | 500 | Ba10V2N4Se8 | 29.918 | 21 | −110853.95800 |  | −0.526 | 0.0025 |
| Our DFT code | hse06 (spin) | 500 | Ba10V2N4Se8 | 29.621 | 4 | −110707.68625 | 8.2082 9.2029 |  |  |
| Our DFT code | pbe (U, spin) | 500 | Ba10V2N4Se8 | 29.621 | 4 | −110639.93697 | 8.1614 8.9073 | 1.628 | 0.8944 |
| Our DFT code | hse06 (U for its start only, spin) | 500 | Ba10V2N4Se8 | 29.621 | 4 | −110707.68625 | 8.2082 9.2030 |  |  |
| Our DFT code | r2scan+rvv10 (spin) | 500 | Ba10V2N4Se8 | 29.326 | 21 | −110853.96628 |  |  |  |
| Our DFT code | r2scan+rvv10 (spin) | 500 | Ba10V2N4Se8 | 29.621 | 21 | −110853.97191 |  |  |  |
| Our DFT code | r2scan+rvv10 (spin) | 500 | Ba10V2N4Se8 | 29.918 | 21 | −110853.95800 |  |  |  |
| Our DFT code | hse06 (spin) | 500 | Ba10V2N4Se8 | 29.326 | 4 | −110707.64852 | 8.3359 9.2961 |  |  |
| Our DFT code | hse06 (spin) | 500 | Ba10V2N4Se8 | 29.621 | 4 | −110707.68238 | 8.2326 9.1983 |  |  |
| Our DFT code | hse06 (spin) | 500 | Ba10V2N4Se8 | 29.918 | 4 | −110707.69724 | 8.1299 9.1018 |  |  |
